# Thermal expansion and heat capacity: Li4Fe2SnBr14, polymorph S327

The nominal charges in Li4Fe2SnBr14 are Li +1, Fe +3, Sn +4 and Br -1.

Thermal expansion and heat capacity of polymorph S327, from harmonic phonons in the learned potential
| At 300 K | Value | Error bar | The bar covers |
| --- | --- | --- | --- |
| Volume expansion, first order (10⁻⁶/K) | 129.8 | ±5.4 | supercell, mesh and strain; the two theories; the potential against DFT |
| Volume expansion, quasi-harmonic over volume (10⁻⁶/K) | 127.9 | ±6.8 | the two theories; the fit's range; the potential against DFT |
| Grüneisen parameter, αBV/Cv | 1.11 | ±0.04 | supercell, mesh and strain; the two theories; the potential against DFT |
| Cp (J/(K mol of atoms)) | 24.89 | ±0.10 | supercell, mesh and strain; the expansion's bar |
| Vibrational entropy (J/(K mol of atoms)) | 41.47 | ±0.25 | supercell, mesh and strain; the potential against DFT |
| Static bulk modulus (GPa) | 12.3 | ±0.2 | supercell, mesh and strain; the potential against DFT |
| Bulk modulus, quasi-harmonic over volume (GPa) | 10.4 | ±0.4 | the fit's range; the potential against DFT |
| Cp (J/(g K)) | 0.380 | ±0.002 | supercell, mesh and strain; the expansion's bar |
| Debye temperature of the hot limit, from the mean square frequency (K) | 305 | not calculated | nothing |

Linear expansion of S327 at 300 K, to first order (10⁻⁶/K)
| Run | Along a | Along b | Along c | Least principal value | Middle | Greatest |
| --- | --- | --- | --- | --- | --- | --- |
| Main | 46.7 | 37.4 | 57.8 | 5.5 | 46.8 | 77.4 |
| Repeated with other settings | 46.8 | 41.1 | 56.3 | 7.7 | 44.9 | 80.4 |

Against temperature
| T (K) | Volume expansion, first order (10⁻⁶/K) | Volume expansion, quasi-harmonic over volume (10⁻⁶/K) | Cp, first order (J/(g K)) | Bulk modulus, quasi-harmonic over volume (GPa) |
| --- | --- | --- | --- | --- |
| 100 | 106.7 | 106.7 | 0.276 | 11.5 |
| 200 | 125.0 | 124.7 | 0.353 | 10.9 |
| 300 | 129.8 | 127.9 | 0.380 | 10.4 |
| 400 | 131.6 | none | 0.394 | none |

Sources of the error bar on the first-order volume expansion of S327, added in quadrature
| Source | Arithmetic | Change (10⁻⁶/K) |
| --- | --- | --- |
| supercell, mesh and strain | 132.97 − 129.79 | 3.18 |
| the two theories | 127.94 − 129.79 | −1.85 |
| the potential against DFT | 129.79 × (1.02²/1.01 − 1) | 3.91 |

Limits and warnings
No bar covers anharmonicity beyond the quasi-harmonic level or the functional's error. The test against DFT enters only as overall ratios of the forces in a fixed cell, and strains nothing, so the potential's error can be far over these bars, most of all in the bulk modulus.
For these phonons DFT's structure of S327 was relaxed afresh in the learned potential, which changed it by −3.7% in volume and up to 0.55 Å in an atom's place. The phonons are those of the result, which can differ from the search's structure too.
In the learned potential S327 doesn't keep DFT's structure (P-1). Relaxed and then shaken, it falls by a further 3.2 meV per atom to a distorted one (P-1), and its phonons are those of that structure.
The potential has no spins, so magnetic order, its heat capacity and its coupling to the lattice are left out.
In S327 53% of the rms force at 600 K isn't harmonic, so its values at that temperature and above are rough.
For Li in S327 60% of the rms force isn't harmonic at 300 K, so that element's motion is rough from there.
No separate long-range electric term is added to the phonons, so the splitting of longitudinal from transverse optical modes is missing at Γ and rough near it.
Values above room temperature assume that the phase survives.

Wall time and hardware
The relaxation and the phonons at rest, under strain and at each volume, with their tests, in the learned potential, for S327 (21 atoms in the cell): 9 s on one H100 and 20 CPU cores, both shared with up to five other calculations.


Relaxed in the learned potential, S327 has the same structure as S212, with no atom over 0.01 Å from its counterpart. So these
  values are that one structure's, and can't tell those polymorphs apart.